# A pull to the peak of the stress for S13: Bi3SbW3I32

Its self-consistent runs, the preliminary ones and those for corrections included. Energies and band edges depend on the cutoff and k-points, and different programs and functionals share no zero. A gap that is reported also takes in k-points off these meshes
| Program | Functional | Cutoff (eV) | Cell | Å³/atom | k-points | Energy (eV) | Band edges on its mesh (eV) | Pressure (GPa) | Largest force (eV/Å) |
| --- | --- | --- | --- | --- | --- | --- | --- | --- | --- |
| Our DFT code | r2scan+rvv10 | 500 | Bi3W3Sb1I32 | 43.718 | 7 | −315741.41139 | 4.6805 5.7519 | −0.000 | 0.0023 |
| Our DFT code | r2scan+rvv10 | 500 | Bi3W3Sb1I32 | 43.718 | 16 | −315741.41274 | 4.7062 5.7495 | −0.001 | 0.0024 |
| Our DFT code | r2scan+rvv10 | 500 | Bi3W3Sb1I32 | 43.908 | 7 | −315741.40120 | 4.6573 5.7175 | −0.064 | 0.0019 |
| Our DFT code | r2scan+rvv10 | 500 | Bi3W3Sb1I32 | 44.348 | 7 | −315741.39527 | 4.5397 5.6046 | −0.139 | 0.0023 |
| Our DFT code | r2scan+rvv10 | 500 | Bi3W3Sb1I32 | 44.348 | 7 | −315741.39401 | 4.5419 5.6000 | −0.149 | 0.0009 |
| Our DFT code | r2scan+rvv10 | 500 | Bi3W3Sb1I32 | 43.906 | 7 | −315741.39741 | 4.6610 5.6909 | −0.072 | 0.0010 |
| Our DFT code | r2scan+rvv10 | 500 | Bi3W3Sb1I32 | 43.906 | 7 | −315741.39766 | 4.6562 5.6972 | −0.075 | 0.0017 |
| Our DFT code | r2scan+rvv10 | 500 | Bi3W3Sb1I32 | 43.906 | 7 | −315741.39644 | 4.6578 5.7148 | −0.057 | 0.0023 |
| Our DFT code | r2scan+rvv10 | 500 | Bi3W3Sb1I32 | 43.917 | 7 | −315741.40130 | 4.6550 5.7111 | −0.067 | 0.0012 |
| Our DFT code | r2scan+rvv10 | 500 | Bi3W3Sb1I32 | 44.493 | 7 | −315741.25697 | 4.4883 5.5923 | −0.227 | 0.0008 |
| Our DFT code | r2scan+rvv10 | 500 | Bi3W3Sb1I32 | 44.514 | 7 | −315741.25704 | 4.4831 5.5867 | −0.231 | 0.0018 |
| Our DFT code | r2scan+rvv10 | 500 | Bi3W3Sb1I32 | 45.254 | 7 | −315740.87286 | 4.2738 5.4351 | −0.370 | 0.0011 |
| Our DFT code | r2scan+rvv10 | 500 | Bi3W3Sb1I32 | 45.317 | 7 | −315740.87312 | 4.2579 5.4224 | −0.379 | 0.0014 |
| Our DFT code | r2scan+rvv10 | 500 | Bi3W3Sb1I32 | 46.061 | 7 | −315740.37350 | 4.0731 5.2826 | −0.408 | 0.0014 |
| Our DFT code | r2scan+rvv10 | 500 | Bi3W3Sb1I32 | 46.099 | 7 | −315740.37469 | 4.0652 5.2679 | −0.415 | 0.0016 |
| Our DFT code | r2scan+rvv10 | 500 | Bi3W3Sb1I32 | 46.822 | 7 | −315739.90250 | 3.9126 5.1331 | −0.395 | 0.0006 |
| Our DFT code | r2scan+rvv10 | 500 | Bi3W3Sb1I32 | 46.759 | 7 | −315739.90265 | 3.9277 5.1458 | −0.387 | 0.0025 |
| Our DFT code | r2scan+rvv10 | 500 | Bi3W3Sb1I32 | 45.716 | 7 | −315740.62771 | 4.1521 5.3407 | −0.425 | 0.0006 |
| Our DFT code | r2scan+rvv10 | 500 | Bi3W3Sb1I32 | 46.437 | 7 | −315740.13346 | 3.9937 5.2052 | −0.399 | 0.0009 |
| Our DFT code | r2scan+rvv10 | 500 | Bi3W3Sb1I32 | 45.518 | 7 | −315740.75364 | 4.2034 5.3809 | −0.405 | 0.0019 |
